# Carrier masses: Y2V4Cu3O16, polymorph S3

The nominal charges in Y2V4Cu3O16 are Y +3, V +5, Cu +2 and O -2.

Band edges (VASP, r²SCAN+U without spin–orbit coupling; interpolated by BoltzTraP2)
| State | Share that it stands for at 300 K | k-points | Valence top (eV) | Conduction bottom (eV) | Gap (eV) | Fit's miss at held-out points (meV) |
| --- | --- | --- | --- | --- | --- | --- |
| S3 | 1.00 | 164 | 3.497 | 5.542 | 2.045 | 0.1 |

Spins
U − J is 3.6 eV on Cu d, as fixed by matching HSE06's moment in this compound. The moments were started opposed, as in the lowest of the calculated orders that fit this cell, and the cell ended with 2.0 μB. That state is kept at every temperature. That parts the two spins' edges by 66 meV for holes and 22 meV for electrons. Once heat disorders the moments both spins would count alike, which can double a band's effective density of states and add up to (k/e) ln 2 to the size of its Seebeck coefficient.

Effective masses at 300 K and a net doping of 10¹⁷ per cm³, in mₑ (BoltzTraP2; the conductivity mass is the harmonic mean of three perpendicular axes; k and [u v w], a lattice direction within 8°, refer to the cell that was run, which may be oblique and unlike the conventional one, and directions in round brackets are Cartesian in its frame; ± is the largest change with a tenth of the k-points left out)
| State | Carriers | Edge at k | Valleys there, with spin | Band's width (eV) | Conductivity mass | Lightest | Heaviest | Density-of-states mass |
| --- | --- | --- | --- | --- | --- | --- | --- | --- |
| S3 | holes | (0, 0, 0.5) | 1 | 0.46 | 4.78 ± 0.01 | 1.7 along [1 0 0] | over 30 along [0 0 1] | 3.8 |
| S3 | electrons | (0, 0.5, 0.5) | 1 | 0.11 | 26.7 ± 0.1 | 15 along [−1 2 0] | over 30 along [0 0 1] | 7.5 |

The undoped crystal, with the gap for atoms at rest as these bands have it
| State | T (K) | Gap (eV) | N_c (per cm³) | N_v (per cm³) | Carriers of each kind (per cm³) |
| --- | --- | --- | --- | --- | --- |
| S3 | 300 | 2.05 | 5.2×10²⁰ | 1.9×10²⁰ | 2100 |
| S3 | 600 | 2.05 | 1.4×10²¹ | 4.1×10²⁰ | 1.9×10¹² |
| S3 | 900 | 2.05 | 2.1×10²¹ | 6.2×10²⁰ | 2.2×10¹⁵ |

No mobility from the Boltzmann equation
For holes and electrons: Moments that heat has disordered would scatter the carriers and change their bands, which this calculation leaves out.

Wall time and hardware
VASP, r²SCAN+U, the density and the bands at 164 k-points, with their fit; 50 atoms; 7452 s on 60 CPUs (AMD EPYC)
BoltzTraP2, four fits of the bands with their transport sums; 50 atoms; 51 s on 4 CPUs (AMD EPYC)
BoltzTraP2, one fit with the sums for the Hall factor; 50 atoms; 19 s on 16 CPUs (AMD EPYC)
